# The study of a defect in HSE06 for S18: KRbNb3TlO9

Its self-consistent runs, the preliminary ones and those for corrections included. Energies and band edges depend on the cutoff and k-points, and different programs and functionals share no zero. A gap that is reported also takes in k-points off these meshes
| Program | Functional | Cutoff (eV) | Cell | Å³/atom | k-points | Energy (eV) | Band edges on its mesh (eV) | Pressure (GPa) | Largest force (eV/Å) |
| --- | --- | --- | --- | --- | --- | --- | --- | --- | --- |
| Our DFT code | r2scan+rvv10 | 500 | Rb2K2Tl2Nb6O18 | 13.345 | 9 | −70180.74567 | 9.4161 11.1959 | −0.204 | 0.0811 |
| Our DFT code | r2scan+rvv10 | 500 | Rb2K2Tl2Nb6O18 | 13.323 | 9 | −70180.74677 | 9.4470 11.2020 | −0.000 | 0.0009 |
| Our DFT code | r2scan+rvv10 | 500 | Rb2K2Tl2Nb6O18 | 13.323 | 33 | −70180.74612 | 9.5667 11.2019 | 0.001 | 0.0020 |
| Our DFT code | r2scan (the frozen core as stored) | 500 | Rb2K2Tl2Nb6O18 | 13.323 | 9 | −70204.93573 | 9.4583 11.2235 | 1.398 | 0.0478 |
| Our DFT code | r2scan (the frozen core as stored) | 500 | Rb2K2Tl2Nb6O18 | 13.323 | 33 | −70204.93510 | 9.5774 11.2235 | 1.399 | 0.0490 |
| Our DFT code | r2scan (the frozen core as stored) | 500 | Rb2K2Tl2Nb6O18 | 13.323 | 33 | −70204.93510 | 9.5774 11.2235 |  |  |
| Our DFT code | hse06 (the frozen core as stored) | 500 | Rb2K2Tl2Nb6O18 | 13.323 | 9 | −70073.53483 | 9.1504 11.4589 |  |  |
| Our DFT code | r2scan (the frozen core as stored) | 500 | Rb2K2Tl2Nb6O18 | 13.323 | 20 | −70204.93510 | 9.5090 11.2235 | 1.399 | 0.0490 |
| VASP | r2scan | 420 | Rb2K2Tl2Nb6O18 | 13.323 | 20 | −476.01652 |  | 4.686 | 0.5649 |
| VASP | r2scan+rvv10 | 420 | Rb2K2Tl2Nb6O18 | 13.323 | 20 | −470.23050 |  | 3.399 | 0.6122 |
| Our DFT code | r2scan | 500 | Rb2K2Tl2Nb6O18 | 13.323 | 9 | −70204.92999 | 9.4610 11.2250 | 1.437 | 0.0449 |
| Our DFT code | r2scan | 500 | Rb2K2Tl2Nb6O18 | 13.323 | 33 | −70204.92936 | 9.5801 11.2249 | 1.438 | 0.0461 |
| Our DFT code | r2scan | 500 | Rb2K2Tl2Nb6O18 | 13.323 | 9 | −70204.92999 | 9.4610 11.2250 |  |  |
| Our DFT code | r2scan | 500 | Rb2K2Tl2Nb6O18 | 13.323 | 16 | −70204.92947 | 9.4758 11.2249 |  |  |

Its other runs
| Program | Run | Functional | Cutoff or basis | Atoms | k-mesh | Charge | Energy (eV) | Levels round the gap (eV) |
| --- | --- | --- | --- | --- | --- | --- | --- | --- |
| VASP | supercell | pbesol | 300 eV | 120 | one point |  | −948.71160 | 1.854 2.029 3.239 3.440 |
| VASP | supercell | pbesol | 300 eV | 119 | one point | -1 | −942.73420 | 1.679 1.828 3.103 3.309 |
| VASP | supercell | pbesol | 300 eV | 119 | one point | -1 | −942.75916 | 1.665 1.833 3.104 3.311 |
| VASP | supercell | pbesol | 300 eV | 119 | one point | +1 | −946.31233 | 1.446 1.588 1.730 3.098 |
| VASP | supercell | pbesol | 300 eV | 119 | one point | +1 | −946.31191 | 1.446 1.588 1.731 3.094 |
| VASP | supercell | pbesol | 300 eV | 119 | one point | +1 | −944.30597 | 1.643 1.814 3.004 3.301 |
| VASP | supercell | pbesol | 300 eV | 119 | one point | -1 | −938.65968 | 1.830 2.738 3.187 3.249 |
| VASP | supercell | pbesol | 300 eV | 119 | one point |  | −944.57496 | 1.610 1.744 3.102 3.314; 1.497 1.641 1.795 3.105 |
| VASP | supercell | pbesol | 300 eV | 119 | one point |  | −941.41635 | 1.819 2.767 3.210 3.239; 1.651 1.821 2.850 3.236 |
| VASP | supercell | pbesol | 300 eV | 119 | one point |  | −944.57356 | 1.612 1.749 3.094 3.310; 1.501 1.642 1.800 3.096 |
| VASP | supercell | r2scan+rvv10 | 420 eV | 120 | one point |  | −1881.34113 | 1.799 1.969 3.465 3.656 |
| VASP | supercell | r2scan+rvv10 | 420 eV | 119 | one point | -1 | −1825.06711 | 1.564 1.740 3.292 3.488 |
| VASP | supercell | r2scan+rvv10 | 420 eV | 119 | one point | +1 | −1826.37488 | 1.527 1.709 3.192 3.478 |
| VASP | supercell distorted for a carrier | pbesol | 300 eV | 119 | one point | -1 | −942.59326 | 1.657 2.014 3.091 3.299 |
| VASP | supercell distorted for a carrier | pbesol | 300 eV | 119 | one point | -1 | −942.61283 | 1.655 1.998 3.090 3.304 |
| VASP | supercell distorted for a carrier | pbesol | 300 eV | 119 | one point | -1 | −942.63829 | 1.680 1.977 3.096 3.308 |
| VASP | supercell distorted for a carrier | pbesol | 300 eV | 119 | one point | -1 | −942.60555 | 1.654 2.005 3.102 3.299 |
| VASP | supercell distorted for a carrier | pbesol | 300 eV | 119 | one point | -1 | −942.39550 | 1.650 2.201 3.092 3.284 |
| VASP | supercell distorted for a carrier | r2scan+rvv10 | 420 eV | 119 | one point | -1 | −1824.83310 | 1.550 2.046 3.286 3.478 |
| VASP | supercell | pbesol | 300 eV | 119 | one point | -1 | −942.75810 | 1.664 1.838 3.105 3.313 |
| VASP | supercell | hse06 | 420 eV | 119 | one point | -1 | −1091.37194 | 1.244 1.434 3.478 3.689 |
| VASP | supercell | hse06 | 420 eV | 120 | one point |  | −1096.72863 | 1.482 1.666 3.651 3.856 |
| VASP | supercell | hse06 | 420 eV | 119 | one point |  | −1092.92962 | 1.191 1.323 3.488 3.698; 1.194 1.271 1.821 3.490 |
